# Thermal conductivity of the lattice: BaTi12Zn4, polymorph S688

The DFT runs are in VASP (r²SCAN+rVV10).

BaTi12Zn4 is treated as an alloy, with no charges.

Thermal conductivity of the lattice of polymorph S688, from three-phonon and isotope scattering in the learned potential (phono3py, relaxation times, with the terms between branches)
| T (K) | Mean over directions (W/(m K)) | Share from coherence between branches |
| --- | --- | --- |
| 100 | 2.43 | 11% |
| 200 | 1.57 | 30% |
| 300 | 1.28 | 41% |
| 600 | 0.954 | 60% |
| 900 | 0.824 | 69% |

At 300 K, in W/(m K)
| Mean | Error bar | Along a | Along b | Along c | Mean with 30 nm grains |
| --- | --- | --- | --- | --- | --- |
| 1.3 | ±0.4 | 0.470 | 1.46 | 1.90 | 1.14 |

Sources of the error bar of S688, added in quadrature
| Source | Arithmetic | Change (W/(m K)) |
| --- | --- | --- |
| Mesh, carried on to an endless one | (1.277 − 1.155)/(∛(160/60) − 1) | 0.315 |
| Range of the constants | 1.195 − 1.155 | 0.040 |
| The potential against DFT, in the particle part | 0.749 × (0.97²/1.06^3.5 − 1) | −0.174 |
| The potential against DFT, in the coherence | 0.528 × (1/√1.06 − 1) | −0.015 |

The conductivity of S688 by mesh, at 300 K in W/(m K)
| Run | Wave vectors | Of those, on the line through Γ along the cell's longest repeat | Along that repeat | Along a | Along b | Along c | Mean | Largest share of the particle part in one mode and its images |
| --- | --- | --- | --- | --- | --- | --- | --- | --- |
| Main | 160 | 2 | 0.470 | 0.470 | 1.46 | 1.90 | 1.28 | 3% |
| Second run | 252 | 6 | 1.48 | 1.49 | 1.34 | 1.82 | 1.55 | 15% |

Diffusivity κ/C and effusivity √(κC) of S688, from the mean conductivity and the harmonic heat capacity
| T (K) | κ (W/(m K)) | C (MJ/(m³ K)) | Diffusivity (mm²/s) | Effusivity (W √s/(m² K)) |
| --- | --- | --- | --- | --- |
| 100 | 2.43 | 1.39 | 1.74 | 1840 |
| 300 | 1.28 | 2.09 | 0.612 | 1630 |
| 600 | 0.954 | 2.18 | 0.436 | 1440 |

The modes of S688 at 300 K, with medians weighted by the heat carried as particles
| Median frequency (THz) | Speed (km/s) | Lifetime (ps) | Mean free path (nm) |
| --- | --- | --- | --- |
| 2.1 | 1.56 | 2.2 | 3.3 |

Anharmonicity of S688
| T (K) | Width ÷ frequency, capped at 100%, mean by heat capacity | Heat capacity in overdamped modes | Anharmonic share of the rms force |
| --- | --- | --- | --- |
| 100 | 0.9% | 0.0% | 15% |
| 300 | 2.6% | 0.0% | 23% |
| 600 | 5.2% | 0.0% | 30% |

The potential's forces over r²SCAN+rVV10's, in a shaken cell of S688
| Part | Ratio | Rms miss |
| --- | --- | --- |
| Harmonic | 1.06 | 10% |
| Anharmonic | 0.97 | 27% |

Limits and warnings
The bar is the mean's alone, and covers the mesh and the range of the third-order constants, and the potential's difference from DFT. It doesn't cover the harmonic supercell's size, four-phonon scattering, the shift of frequencies with temperature or defects, which may matter more.

This is the lattice's part alone. If it is a metal, as in the DFT that relaxed it, the electrons carry heat too and scatter the phonons, and both are left out.
The values are for a perfect crystal, and assume that the phase survives at each temperature.

Wall time and hardware
The test of anharmonicity, the third-order constants and phono3py's three runs, in the learned potential, for S688 (34 atoms in the cell): 1,054 s on one H100 and 20 CPU cores, both shared with up to five other calculations.
Three self-consistent points with forces in r²SCAN+rVV10 (VASP, without symmetry), for S688 (34 atoms in the cell): 101 min on 60 CPU cores.


Further known sources of error: the mesh of k-points or wave vectors.
